# A search for the first reaction for S1: KAsPo3

Its self-consistent runs, the preliminary ones and those for corrections included. Energies and band edges depend on the cutoff and k-points, and different programs and functionals share no zero. More runs aren't shown, and the results use them
| Program | Functional | Cutoff (eV) | Cell | Å³/atom | k-points | Energy (eV) | Pressure (GPa) | Largest force (eV/Å) |
| --- | --- | --- | --- | --- | --- | --- | --- | --- |
| VASP | r2scan+rvv10 (spin) | 500 | F4 | 16.223 | 26 | −11.47967 |  | 0.2208 |
| VASP | r2scan+rvv10 | 600 | F4 | 12.840 | 18 | −11.53380 | 0.093 | 0.0359 |
| VASP | r2scan+rvv10 | 600 | F4 | 13.051 | 21 | −11.53626 | −0.014 | 0.0031 |
| VASP | r2scan+rvv10 | 600 | F4 | 13.051 | 105 | −11.53615 | −0.109 | 0.0032 |
| VASP | r2scan+rvv10 (spin) | 500 | Mg2F4 | 10.788 | 20 | −42.61829 |  | 0.0567 |
| VASP | r2scan+rvv10 | 600 | Mg2F4 | 10.663 | 16 | −42.62235 | −0.072 | 0.0026 |
| VASP | r2scan+rvv10 | 600 | Mg2F4 | 10.663 | 63 | −42.62247 | −0.070 | 0.0030 |
| VASP | r2scan+rvv10 (spin) | 500 | Mg2F4 | 10.794 | 15 | −42.63151 |  | 0.0286 |
| VASP | r2scan+rvv10 | 600 | Mg2F4 | 10.663 | 12 | −42.62252 | −0.068 | 0.0003 |
| VASP | r2scan+rvv10 | 600 | Mg2F4 | 10.663 | 42 | −42.62253 | −0.066 | 0.0005 |
| VASP | r2scan+rvv10 (spin) | 500 | Mg4F8 | 10.657 | 12 | −85.18951 |  | 0.0199 |
| VASP | r2scan+rvv10 | 600 | Mg4F8 | 10.514 | 12 | −85.16950 | −0.092 | 0.0021 |
| VASP | r2scan+rvv10 | 600 | Mg4F8 | 10.514 | 39 | −85.16970 | −0.090 | 0.0026 |
| VASP | r2scan+rvv10 (spin) | 500 | Mg4As16 | 23.231 | 6 | −251.03843 |  | 0.0414 |
| VASP | r2scan+rvv10 | 600 | Mg4As16 | 23.083 | 3 | −250.95055 | −0.075 | 0.0017 |
| VASP | r2scan+rvv10 | 600 | Mg4As16 | 23.083 | 12 | −251.03889 | 0.020 | 0.0274 |
| VASP | r2scan+rvv10 (spin) | 500 | K1Mg1F3 | 12.656 | 10 | −38.78097 |  | 0.0000 |
| VASP | r2scan+rvv10 | 600 | K1Mg1F3 | 12.374 | 8 | −38.78333 | −0.049 | 0.0000 |
| VASP | r2scan+rvv10 | 600 | K1Mg1F3 | 12.374 | 28 | −38.78333 | −0.046 | 0.0000 |
| VASP | r2scan+rvv10 (spin) | 500 | K2Po6As2 | 46.020 | 7 | −400.02011 |  | 0.1887 |
| VASP | r2scan+rvv10 | 600 | K2Po6As2 | 40.592 | 6 | −400.19285 | 0.002 | 0.0478 |
| VASP | r2scan+rvv10 | 600 | K2Po6As2 | 40.441 | 6 | −400.19555 | 0.017 | 0.0174 |
| VASP | r2scan+rvv10 | 600 | K2Po6As2 | 40.483 | 7 | −400.48524 | −0.053 | 0.0113 |
| VASP | r2scan+rvv10 | 600 | K2Po6As2 | 41.404 | 7 | −400.26309 | −0.007 | 0.0199 |
| VASP | r2scan+rvv10 | 600 | K2Po6As2 | 40.372 | 7 | −400.48749 | 0.017 | 0.0195 |
| VASP | r2scan+rvv10 | 600 | K2Po6As2 | 39.106 | 20 | −400.56312 | −0.024 | 0.0226 |
| VASP | r2scan+rvv10 | 600 | K2Po6As2 | 39.106 | 22 | −400.64998 | −0.063 | 0.1424 |
| VASP | r2scan+rvv10 | 600 | K2Po6As2 | 39.103 | 22 | −400.68605 | 0.005 | 0.0070 |
